# A search for hops corrected by DFT for S248: BaZn3Au5

Its self-consistent runs
| Program | Functional | Cutoff (eV) | Cell | Å³/atom | k-points | Energy (eV) | Pressure (GPa) | Largest force (eV/Å) |
| --- | --- | --- | --- | --- | --- | --- | --- | --- |
| VASP | r2scan+rvv10 | 600 | Ba8Au39Zn24 | 20.460 | 26 | −2379.96488 | −0.992 | 0.1625 |
| VASP | r2scan+rvv10 | 600 | Ba8Au39Zn24 | 20.460 | 26 | −2380.02552 | −0.973 | 0.0571 |
| VASP | r2scan+rvv10 | 600 | Ba8Au39Zn24 | 20.460 | 26 | −2379.89543 | −0.822 | 0.1214 |
| VASP | r2scan+rvv10 | 600 | Ba8Au39Zn24 | 20.460 | 26 | −2379.93389 | −0.719 | 0.0735 |
| VASP | r2scan+rvv10 | 600 | Ba8Au39Zn24 | 20.460 | 26 | −2379.76495 | −1.074 | 0.1811 |
| VASP | r2scan+rvv10 | 600 | Ba8Au39Zn24 | 20.460 | 26 | −2379.82035 | −0.965 | 0.0420 |
| VASP | r2scan+rvv10 | 600 | Ba8Au39Zn24 | 20.460 | 26 | −2379.37755 | −1.468 | 0.1685 |
| VASP | r2scan+rvv10 | 600 | Ba8Au39Zn24 | 20.460 | 26 | −2379.44453 | −1.410 | 0.1087 |
| VASP | r2scan+rvv10 | 600 | Ba8Au39Zn24 | 20.460 | 26 | −2379.60900 | −1.079 | 0.2138 |
| VASP | r2scan+rvv10 | 600 | Ba8Au39Zn24 | 20.460 | 26 | −2379.64877 | −0.975 | 0.0305 |
| VASP | r2scan+rvv10 | 600 | Ba8Au39Zn24 | 20.460 | 26 | −2379.51205 | −1.800 | 0.2830 |
| VASP | r2scan+rvv10 | 600 | Ba8Au39Zn24 | 20.460 | 26 | −2379.58518 | −1.769 | 0.0764 |
| VASP | r2scan+rvv10 | 600 | Ba8Au39Zn24 | 20.460 | 26 | −2379.55745 | −0.862 | 0.1714 |
| VASP | r2scan+rvv10 | 600 | Ba8Au39Zn24 | 20.460 | 26 | −2379.59398 | −0.988 | 0.0341 |
